# A comparison of methods: NaTi3Al3Br4Cl18 (part 2 of 2)

The nominal charges in NaTi3Al3Br4Cl18 are Na +1, Ti +4, Al +3, Br -1 and Cl -1.

VASP's OUTCAR for TiCl4 (C2/c), relaxed in r2SCAN+D3(BJ)
  FREE ENERGIE OF THE ION-ELECTRON SYSTEM (eV)
  ---------------------------------------------------
  free  energy   TOTEN  =       -97.91509243 eV
  energy  without entropy=      -97.91509243  energy(sigma->0) =      -97.91509243
 Edisp (eV)   -1.05446
  in kB      -2.38993    -2.37002    -2.34290     0.00000     0.00000     0.01092
  external pressure =       -2.37 kB  Pullay stress =        0.00 kB
 VOLUME and BASIS-vectors are now :
 -----------------------------------------------------------------------------
  energy-cutoff  :      600.00
  volume of cell :      246.64
      direct lattice vectors                 reciprocal lattice vectors
    -0.047673505  0.000000000  5.943085861    -0.000022317  0.000000000  0.168262576
     5.803558448 -3.575373043  0.000769740     0.086153947 -0.139845547  0.000691099
     5.803558448  3.575373043  0.000769740     0.086153947  0.139845547  0.000691099
  length of vectors
     5.943277069  6.816493501  6.816493501     0.168262577  0.164255159  0.164255159

VASP's OUTCAR for TiCl4 (C2/c), relaxed in r2SCAN+D4
  FREE ENERGIE OF THE ION-ELECTRON SYSTEM (eV)
  ---------------------------------------------------
  free  energy   TOTEN  =       -97.61342237 eV
  energy  without entropy=      -97.61342237  energy(sigma->0) =      -97.61342237
  Edisp (eV):   -0.73450
  in kB      -2.08041    -2.09206    -2.18604     0.00000     0.00000     0.03014
  external pressure =       -2.12 kB  Pullay stress =        0.00 kB
 VOLUME and BASIS-vectors are now :
 -----------------------------------------------------------------------------
  energy-cutoff  :      600.00
  volume of cell :      251.59
      direct lattice vectors                 reciprocal lattice vectors
    -0.047668719 -0.000000000  5.954284911    -0.000034695  0.000000000  0.167946002
     5.857137906 -3.607081051  0.001209996     0.085365785 -0.138616237  0.000683420
     5.857137906  3.607081051  0.001209996     0.085365785  0.138616237  0.000683420
  length of vectors
     5.954475721  6.878742590  6.878742590     0.167946006  0.162795102  0.162795102

VASP's OUTCAR for TiCl4 (C2/c), relaxed in r2SCAN+rVV10
  FREE ENERGIE OF THE ION-ELECTRON SYSTEM (eV)
  ---------------------------------------------------
  free  energy   TOTEN  =       -94.53958120 eV
  energy  without entropy=      -94.53958120  energy(sigma->0) =      -94.53958120
  in kB      -2.37171    -2.35254    -2.34212    -0.00000     0.00000     0.04692
  external pressure =       -2.36 kB  Pullay stress =        0.00 kB
 VOLUME and BASIS-vectors are now :
 -----------------------------------------------------------------------------
  energy-cutoff  :      600.00
  volume of cell :      243.89
      direct lattice vectors                 reciprocal lattice vectors
    -0.048606774 -0.000000000  5.933428419    -0.000010475  0.000000000  0.168536539
     5.776506373 -3.557949719  0.000359035     0.086557465 -0.140530373  0.000709081
     5.776506373  3.557949719  0.000359035     0.086557465  0.140530373  0.000709081
  length of vectors
     5.933627510  6.784322532  6.784322532     0.168536539  0.165049941  0.165049941

VASP's OUTCAR for TiBr4 (C2/c), relaxed in r2SCAN+D3(BJ)
  FREE ENERGIE OF THE ION-ELECTRON SYSTEM (eV)
  ---------------------------------------------------
  free  energy   TOTEN  =      -151.21090232 eV
  energy  without entropy=     -151.21090232  energy(sigma->0) =     -151.21090232
 Edisp (eV)   -1.24650
  in kB      -1.78224    -1.82684    -1.79564    -0.00000     0.00000    -0.01276
  external pressure =       -1.80 kB  Pullay stress =        0.00 kB
 VOLUME and BASIS-vectors are now :
 -----------------------------------------------------------------------------
  energy-cutoff  :      600.00
  volume of cell :      294.22
      direct lattice vectors                 reciprocal lattice vectors
    -0.055687395 -0.000000000  6.318118645    -0.000059964  0.000000000  0.158274435
     6.155841855 -3.782418073  0.002332220     0.081223388 -0.132190570  0.000715896
     6.155841855  3.782418073  0.002332220     0.081223388  0.132190570  0.000715896
  length of vectors
     6.318364053  7.225031548  7.225031548     0.158274447  0.155151855  0.155151855

VASP's OUTCAR for TiBr4 (C2/c), relaxed in r2SCAN+D4
  FREE ENERGIE OF THE ION-ELECTRON SYSTEM (eV)
  ---------------------------------------------------
  free  energy   TOTEN  =      -150.84619474 eV
  energy  without entropy=     -150.84619474  energy(sigma->0) =     -150.84619474
  Edisp (eV):   -0.86114
  in kB      -1.60846    -1.65586    -1.70798     0.00000     0.00000     0.00377
  external pressure =       -1.66 kB  Pullay stress =        0.00 kB
 VOLUME and BASIS-vectors are now :
 -----------------------------------------------------------------------------
  energy-cutoff  :      600.00
  volume of cell :      300.02
      direct lattice vectors                 reciprocal lattice vectors
    -0.058249294 -0.000000000  6.332220290    -0.000008648  0.000000000  0.157922411
     6.210042794 -3.814719585  0.000340085     0.080514703 -0.131071233  0.000740645
     6.210042794  3.814719585  0.000340085     0.080514703  0.131071233  0.000740645
  length of vectors
     6.332488198  7.288121646  7.288121646     0.157922411  0.153827286  0.153827286

VASP's OUTCAR for TiBr4 (C2/c), relaxed in r2SCAN+rVV10
  FREE ENERGIE OF THE ION-ELECTRON SYSTEM (eV)
  ---------------------------------------------------
  free  energy   TOTEN  =      -147.74772053 eV
  energy  without entropy=     -147.74772053  energy(sigma->0) =     -147.74772053
  in kB      -1.80361    -1.73984    -1.89290     0.00000     0.00000     0.06274
  external pressure =       -1.81 kB  Pullay stress =        0.00 kB
 VOLUME and BASIS-vectors are now :
 -----------------------------------------------------------------------------
  energy-cutoff  :      600.00
  volume of cell :      291.75
      direct lattice vectors                 reciprocal lattice vectors
    -0.055205688 -0.000000000  6.312598046     0.000066925 -0.000000000  0.158413966
     6.133052591 -3.767843998 -0.002591009     0.081525772 -0.132701885  0.000712969
     6.133052591  3.767843998 -0.002591009     0.081525772  0.132701885  0.000712969
  length of vectors
     6.312839437  7.197985079  7.197985079     0.158413981  0.155745787  0.155745787

VASP's OUTCAR for TiBr4 (P2_1/c), relaxed in r2SCAN+D3(BJ)
  FREE ENERGIE OF THE ION-ELECTRON SYSTEM (eV)
  ---------------------------------------------------
  free  energy   TOTEN  =      -302.52257969 eV
  energy  without entropy=     -302.52257969  energy(sigma->0) =     -302.52257969
 Edisp (eV)   -2.12814
  in kB      -1.55587    -1.54284    -1.56310     0.00000     0.00000    -0.00406
  external pressure =       -1.55 kB  Pullay stress =        0.00 kB
 VOLUME and BASIS-vectors are now :
 -----------------------------------------------------------------------------
  energy-cutoff  :      600.00
  volume of cell :      693.07
      direct lattice vectors                 reciprocal lattice vectors
     0.000000000 -6.811910762  0.000000000     0.000000000 -0.146801688  0.000000000
   -10.187616306  0.000000000  0.003710601    -0.098165848 -0.000000000 -0.020479236
     2.083642159 -0.000000000 -9.987799411    -0.000036470 -0.000000000 -0.100129763
  length of vectors
     6.811910762 10.187616982 10.202828124     0.146801688  0.100279274  0.100129770

VASP's OUTCAR for TiBr4 (P2_1/c), relaxed in r2SCAN+D4
  FREE ENERGIE OF THE ION-ELECTRON SYSTEM (eV)
  ---------------------------------------------------
  free  energy   TOTEN  =      -302.09343570 eV
  energy  without entropy=     -302.09343570  energy(sigma->0) =     -302.09343570
  Edisp (eV):   -1.65935
  in kB      -1.58059    -1.56947    -1.58797     0.00000     0.00000    -0.00576
  external pressure =       -1.58 kB  Pullay stress =        0.00 kB
 VOLUME and BASIS-vectors are now :
 -----------------------------------------------------------------------------
  energy-cutoff  :      600.00
  volume of cell :      707.21
      direct lattice vectors                 reciprocal lattice vectors
     0.000000000 -6.854953210  0.000000000     0.000000000 -0.145879916  0.000000000
   -10.258721648  0.000000000  0.000799304    -0.097479615 -0.000000000 -0.020309742
     2.095307513 -0.000000000-10.056738488    -0.000007748 -0.000000000 -0.099437430
  length of vectors
     6.854953210 10.258721679 10.272696948     0.145879916  0.099572893  0.099437431

VASP's OUTCAR for TiBr4 (P2_1/c), relaxed in r2SCAN+rVV10
  FREE ENERGIE OF THE ION-ELECTRON SYSTEM (eV)
  ---------------------------------------------------
  free  energy   TOTEN  =      -295.48007352 eV
  energy  without entropy=     -295.48007352  energy(sigma->0) =     -295.48007352
  in kB      -2.11503    -2.12753    -2.10292     0.00000     0.00000    -0.00597
  external pressure =       -2.12 kB  Pullay stress =        0.00 kB
 VOLUME and BASIS-vectors are now :
 -----------------------------------------------------------------------------
  energy-cutoff  :      600.00
  volume of cell :      684.83
      direct lattice vectors                 reciprocal lattice vectors
     0.000000000 -6.785642852 -0.000000000    -0.000000000 -0.147369972  0.000000000
   -10.149567093  0.000000000 -0.012239086    -0.098501467  0.000000000 -0.020651493
     2.084228967 -0.000000000 -9.941150842     0.000121270  0.000000000 -0.100566550
  length of vectors
     6.785642852 10.149574472 10.157287554     0.147369972  0.100643048  0.100566623

VASP's OUTCAR for TiCl4 (P2_1/c), relaxed in r2SCAN+D3(BJ)
  FREE ENERGIE OF THE ION-ELECTRON SYSTEM (eV)
  ---------------------------------------------------
  free  energy   TOTEN  =      -195.74081670 eV
  energy  without entropy=     -195.74081670  energy(sigma->0) =     -195.74081670
 Edisp (eV)   -1.78952
  in kB      -1.82199    -1.81438    -1.80563     0.00000     0.00000    -0.01143
  external pressure =       -1.81 kB  Pullay stress =        0.00 kB
 VOLUME and BASIS-vectors are now :
 -----------------------------------------------------------------------------
  energy-cutoff  :      600.00
  volume of cell :      585.17
      direct lattice vectors                 reciprocal lattice vectors
     0.000000000 -6.444876491  0.000000000     0.000000000 -0.155162011  0.000000000
    -9.628051438 -0.000000000  0.001106211    -0.103865722 -0.000000000 -0.022163027
     2.012324128  0.000000000 -9.430638538    -0.000012183 -0.000000000 -0.106039958
  length of vectors
     6.444876491  9.628051501  9.642945174     0.155162011  0.106203993  0.106039959

VASP's OUTCAR for TiCl4 (P2_1/c), relaxed in r2SCAN+D4
  FREE ENERGIE OF THE ION-ELECTRON SYSTEM (eV)
  ---------------------------------------------------
  free  energy   TOTEN  =      -195.42099895 eV
  energy  without entropy=     -195.42099895  energy(sigma->0) =     -195.42099895
  Edisp (eV):   -1.45078
  in kB      -1.71128    -1.69033    -1.69162     0.00000     0.00000    -0.00809
  external pressure =       -1.70 kB  Pullay stress =        0.00 kB
 VOLUME and BASIS-vectors are now :
 -----------------------------------------------------------------------------
  energy-cutoff  :      600.00
  volume of cell :      591.77
      direct lattice vectors                 reciprocal lattice vectors
     0.000000000 -6.467119994  0.000000000     0.000000000 -0.154628335  0.000000000
    -9.665592316 -0.000000000  0.002061012    -0.103464484 -0.000000000 -0.022087570
     2.021101193  0.000000000 -9.467415100    -0.000022524 -0.000000000 -0.105630260
  length of vectors
     6.467119994  9.665592536  9.680743706     0.154628335  0.105795842  0.105630263

VASP's OUTCAR for TiCl4 (P2_1/c), relaxed in r2SCAN+rVV10
  FREE ENERGIE OF THE ION-ELECTRON SYSTEM (eV)
  ---------------------------------------------------
  free  energy   TOTEN  =      -188.84973471 eV
  energy  without entropy=     -188.84973471  energy(sigma->0) =     -188.84973471
  in kB      -2.16073    -2.11294    -2.05679     0.00000     0.00000    -0.02425
  external pressure =       -2.11 kB  Pullay stress =        0.00 kB
 VOLUME and BASIS-vectors are now :
 -----------------------------------------------------------------------------
  energy-cutoff  :      600.00
  volume of cell :      573.02
      direct lattice vectors                 reciprocal lattice vectors
     0.000000000 -6.402461131  0.000000000    -0.000000000 -0.156189937  0.000000000
    -9.560038354  0.000000000 -0.006813763    -0.104586134 -0.000000000 -0.022387853
     2.003706234 -0.000000000 -9.360428174     0.000076132  0.000000000 -0.106816423
  length of vectors
     6.402461131  9.560040783  9.572484227     0.156189937  0.106955483  0.106816450

VASP's OUTCAR for Al2Cl6 gas, relaxed in r2SCAN+D3(BJ)
  FREE ENERGIE OF THE ION-ELECTRON SYSTEM (eV)
  ---------------------------------------------------
  free  energy   TOTEN  =       -63.39053316 eV
  energy  without entropy=      -63.39053316  energy(sigma->0) =      -63.39053316
 Edisp (eV)   -0.14117
  in kB      -0.00785    -0.00841    -0.01286     0.00100     0.00204     0.00137
  external pressure =       -0.01 kB  Pullay stress =        0.00 kB
 VOLUME and BASIS-vectors are now :
 -----------------------------------------------------------------------------
  energy-cutoff  :      600.00
  volume of cell :     3959.07
      direct lattice vectors                 reciprocal lattice vectors
    14.631540000  0.000000000  0.000000000     0.068345506 -0.000000000 -0.000000000
     0.000000000 16.386650000  0.000000000     0.000000000  0.061025286 -0.000000000
     0.000000000  0.000000000 16.512510000     0.000000000 -0.000000000  0.060560145
  length of vectors
    14.631540000 16.386650000 16.512510000     0.068345506  0.061025286  0.060560145

VASP's OUTCAR for Al2Cl6 gas, relaxed in r2SCAN+D4
  FREE ENERGIE OF THE ION-ELECTRON SYSTEM (eV)
  ---------------------------------------------------
  free  energy   TOTEN  =       -63.37167575 eV
  energy  without entropy=      -63.37167575  energy(sigma->0) =      -63.37167575
  Edisp (eV):   -0.12230
  in kB      -0.00764    -0.00852    -0.01288     0.00089     0.00216     0.00138
  external pressure =       -0.01 kB  Pullay stress =        0.00 kB
 VOLUME and BASIS-vectors are now :
 -----------------------------------------------------------------------------
  energy-cutoff  :      600.00
  volume of cell :     3959.07
      direct lattice vectors                 reciprocal lattice vectors
    14.631540000 -0.000000000  0.000000000     0.068345506 -0.000000000 -0.000000000
     0.000000000 16.386650000  0.000000000     0.000000000  0.061025286 -0.000000000
     0.000000000  0.000000000 16.512510000    -0.000000000 -0.000000000  0.060560145
  length of vectors
    14.631540000 16.386650000 16.512510000     0.068345506  0.061025286  0.060560145

VASP's OUTCAR for Al2Cl6 gas, relaxed in r2SCAN+rVV10
  FREE ENERGIE OF THE ION-ELECTRON SYSTEM (eV)
  ---------------------------------------------------
  free  energy   TOTEN  =       -61.09814394 eV
  energy  without entropy=      -61.09814394  energy(sigma->0) =      -61.09814394
  in kB      -0.01456    -0.01065    -0.01549     0.00295     0.00029     0.00022
  external pressure =       -0.01 kB  Pullay stress =        0.00 kB
 VOLUME and BASIS-vectors are now :
 -----------------------------------------------------------------------------
  energy-cutoff  :      600.00
  volume of cell :     3959.07
      direct lattice vectors                 reciprocal lattice vectors
    14.631540000 -0.000000000  0.000000000     0.068345506 -0.000000000 -0.000000000
     0.000000000 16.386650000  0.000000000     0.000000000  0.061025286 -0.000000000
     0.000000000  0.000000000 16.512510000    -0.000000000 -0.000000000  0.060560145
  length of vectors
    14.631540000 16.386650000 16.512510000     0.068345506  0.061025286  0.060560145

VASP's OUTCAR for TiBr4 gas, relaxed in r2SCAN+D3(BJ)
  FREE ENERGIE OF THE ION-ELECTRON SYSTEM (eV)
  ---------------------------------------------------
  free  energy   TOTEN  =       -74.96751352 eV
  energy  without entropy=      -74.96751352  energy(sigma->0) =      -74.96751352
 Edisp (eV)   -0.08083
  in kB      -0.10619    -0.10580    -0.10521     0.00026     0.00004    -0.00071
  external pressure =       -0.11 kB  Pullay stress =        0.00 kB
 VOLUME and BASIS-vectors are now :
 -----------------------------------------------------------------------------
  energy-cutoff  :      600.00
  volume of cell :     2781.95
      direct lattice vectors                 reciprocal lattice vectors
    13.763590000  0.000000000  0.000000000     0.072655463 -0.000000000 -0.000000000
     0.000000000 14.066040000 -0.000000000     0.000000000  0.071093215  0.000000000
     0.000000000 -0.000000000 14.369660000     0.000000000  0.000000000  0.069591069
  length of vectors
    13.763590000 14.066040000 14.369660000     0.072655463  0.071093215  0.069591069

VASP's OUTCAR for TiBr4 gas, relaxed in r2SCAN+D4
  FREE ENERGIE OF THE ION-ELECTRON SYSTEM (eV)
  ---------------------------------------------------
  free  energy   TOTEN  =       -74.95059408 eV
  energy  without entropy=      -74.95059408  energy(sigma->0) =      -74.95059408
  Edisp (eV):   -0.06391
  in kB      -0.10606    -0.10571    -0.10510     0.00028    -0.00002    -0.00067
  external pressure =       -0.11 kB  Pullay stress =        0.00 kB
 VOLUME and BASIS-vectors are now :
 -----------------------------------------------------------------------------
  energy-cutoff  :      600.00
  volume of cell :     2781.95
      direct lattice vectors                 reciprocal lattice vectors
    13.763590000  0.000000000 -0.000000000     0.072655463 -0.000000000 -0.000000000
     0.000000000 14.066040000 -0.000000000     0.000000000  0.071093215  0.000000000
     0.000000000 -0.000000000 14.369660000     0.000000000  0.000000000  0.069591069
  length of vectors
    13.763590000 14.066040000 14.369660000     0.072655463  0.071093215  0.069591069

VASP's OUTCAR for TiBr4 gas, relaxed in r2SCAN+rVV10
  FREE ENERGIE OF THE ION-ELECTRON SYSTEM (eV)
  ---------------------------------------------------
  free  energy   TOTEN  =       -73.21799635 eV
  energy  without entropy=      -73.21799635  energy(sigma->0) =      -73.21799635
  in kB      -0.11165    -0.10967    -0.11024    -0.00004    -0.00056    -0.00267
  external pressure =       -0.11 kB  Pullay stress =        0.00 kB
 VOLUME and BASIS-vectors are now :
 -----------------------------------------------------------------------------
  energy-cutoff  :      600.00
  volume of cell :     2781.95
      direct lattice vectors                 reciprocal lattice vectors
    13.763590000  0.000000000 -0.000000000     0.072655463 -0.000000000 -0.000000000
     0.000000000 14.066040000  0.000000000    -0.000000000  0.071093215 -0.000000000
     0.000000000  0.000000000 14.369660000     0.000000000 -0.000000000  0.069591069
  length of vectors
    13.763590000 14.066040000 14.369660000     0.072655463  0.071093215  0.069591069

VASP's OUTCAR for TiBrCl3 gas, relaxed in r2SCAN+D3(BJ)
  FREE ENERGIE OF THE ION-ELECTRON SYSTEM (eV)
  ---------------------------------------------------
  free  energy   TOTEN  =       -55.02381547 eV
  energy  without entropy=      -55.02381547  energy(sigma->0) =      -55.02381547
 Edisp (eV)   -0.07008
  in kB      -0.09500    -0.09333    -0.09345     0.00044     0.00010     0.00011
  external pressure =       -0.09 kB  Pullay stress =        0.00 kB
 VOLUME and BASIS-vectors are now :
 -----------------------------------------------------------------------------
  energy-cutoff  :      600.00
  volume of cell :     3057.28
      direct lattice vectors                 reciprocal lattice vectors
    14.209780000 -0.000000000 -0.000000000     0.070374066 -0.000000000 -0.000000000
     0.000000000 14.211770000  0.000000000     0.000000000  0.070364212 -0.000000000
     0.000000000  0.000000000 15.139110000     0.000000000 -0.000000000  0.066054081
  length of vectors
    14.209780000 14.211770000 15.139110000     0.070374066  0.070364212  0.066054081

VASP's OUTCAR for TiBrCl3 gas, relaxed in r2SCAN+D4
  FREE ENERGIE OF THE ION-ELECTRON SYSTEM (eV)
  ---------------------------------------------------
  free  energy   TOTEN  =       -55.01094482 eV
  energy  without entropy=      -55.01094482  energy(sigma->0) =      -55.01094482
  Edisp (eV):   -0.05721
  in kB      -0.09494    -0.09328    -0.09338     0.00044     0.00010     0.00011
  external pressure =       -0.09 kB  Pullay stress =        0.00 kB
 VOLUME and BASIS-vectors are now :
 -----------------------------------------------------------------------------
  energy-cutoff  :      600.00
  volume of cell :     3057.28
      direct lattice vectors                 reciprocal lattice vectors
    14.209780000 -0.000000000 -0.000000000     0.070374066 -0.000000000 -0.000000000
     0.000000000 14.211770000  0.000000000     0.000000000  0.070364212 -0.000000000
     0.000000000  0.000000000 15.139110000     0.000000000 -0.000000000  0.066054081
  length of vectors
    14.209780000 14.211770000 15.139110000     0.070374066  0.070364212  0.066054081

VASP's OUTCAR for TiBrCl3 gas, relaxed in r2SCAN+rVV10
  FREE ENERGIE OF THE ION-ELECTRON SYSTEM (eV)
  ---------------------------------------------------
  free  energy   TOTEN  =       -53.29062562 eV
  energy  without entropy=      -53.29062562  energy(sigma->0) =      -53.29062562
  in kB      -0.10478    -0.10477    -0.10017     0.00157     0.00144     0.00113
  external pressure =       -0.10 kB  Pullay stress =        0.00 kB
 VOLUME and BASIS-vectors are now :
 -----------------------------------------------------------------------------
  energy-cutoff  :      600.00
  volume of cell :     3057.28
      direct lattice vectors                 reciprocal lattice vectors
    14.209780000  0.000000000  0.000000000     0.070374066 -0.000000000 -0.000000000
     0.000000000 14.211770000 -0.000000000     0.000000000  0.070364212 -0.000000000
     0.000000000  0.000000000 15.139110000    -0.000000000  0.000000000  0.066054081
  length of vectors
    14.209780000 14.211770000 15.139110000     0.070374066  0.070364212  0.066054081

VASP's OUTCAR for NaBr, relaxed in r2SCAN+D3(BJ)
  FREE ENERGIE OF THE ION-ELECTRON SYSTEM (eV)
  ---------------------------------------------------
  free  energy   TOTEN  =       -20.67510151 eV
  energy  without entropy=      -20.67510151  energy(sigma->0) =      -20.67510151
 Edisp (eV)   -0.22947
  in kB      -0.06332    -0.06332    -0.06332    -0.00000     0.00000     0.00000
  external pressure =       -0.06 kB  Pullay stress =        0.00 kB
 VOLUME and BASIS-vectors are now :
 -----------------------------------------------------------------------------
  energy-cutoff  :      600.00
  volume of cell :       50.58
      direct lattice vectors                 reciprocal lattice vectors
    -0.000000000  2.935353401  2.935353401    -0.170337241  0.170337241  0.170337241
     2.935353401  0.000000000  2.935353401     0.170337241 -0.170337241  0.170337241
     2.935353401  2.935353401  0.000000000     0.170337241  0.170337241 -0.170337241
  length of vectors
     4.151216590  4.151216590  4.151216590     0.295032756  0.295032756  0.295032756

VASP's OUTCAR for NaBr, relaxed in r2SCAN+D4
  FREE ENERGIE OF THE ION-ELECTRON SYSTEM (eV)
  ---------------------------------------------------
  free  energy   TOTEN  =       -20.54300702 eV
  energy  without entropy=      -20.54300702  energy(sigma->0) =      -20.54300702
  Edisp (eV):   -0.09439
  in kB      -0.11135    -0.11135    -0.11135    -0.00000     0.00000    -0.00000
  external pressure =       -0.11 kB  Pullay stress =        0.00 kB
 VOLUME and BASIS-vectors are now :
 -----------------------------------------------------------------------------
  energy-cutoff  :      600.00
  volume of cell :       51.54
      direct lattice vectors                 reciprocal lattice vectors
    -0.000000000  2.953785667  2.953785667    -0.169274300  0.169274300  0.169274300
     2.953785667  0.000000000  2.953785667     0.169274300 -0.169274300  0.169274300
     2.953785667  2.953785667  0.000000000     0.169274300  0.169274300 -0.169274300
  length of vectors
     4.177283751  4.177283751  4.177283751     0.293191687  0.293191687  0.293191687

VASP's OUTCAR for NaBr, relaxed in r2SCAN+rVV10
  FREE ENERGIE OF THE ION-ELECTRON SYSTEM (eV)
  ---------------------------------------------------
  free  energy   TOTEN  =       -19.97331768 eV
  energy  without entropy=      -19.97331768  energy(sigma->0) =      -19.97331768
  in kB      -0.07854    -0.07854    -0.07854     0.00000    -0.00000     0.00000
  external pressure =       -0.08 kB  Pullay stress =        0.00 kB
 VOLUME and BASIS-vectors are now :
 -----------------------------------------------------------------------------
  energy-cutoff  :      600.00
  volume of cell :       50.92
      direct lattice vectors                 reciprocal lattice vectors
     0.000000000  2.941883500  2.941883500    -0.169959144  0.169959144  0.169959144
     2.941883500 -0.000000000  2.941883500     0.169959144 -0.169959144  0.169959144
     2.941883500  2.941883500 -0.000000000     0.169959144  0.169959144 -0.169959144
  length of vectors
     4.160451545  4.160451545  4.160451545     0.294377872  0.294377872  0.294377872

VASP's OUTCAR for AlCl3 gas, relaxed in r2SCAN+D3(BJ)
  FREE ENERGIE OF THE ION-ELECTRON SYSTEM (eV)
  ---------------------------------------------------
  free  energy   TOTEN  =       -30.98605230 eV
  energy  without entropy=      -30.98605230  energy(sigma->0) =      -30.98605230
 Edisp (eV)   -0.03590
  in kB      -0.00630    -0.00540    -0.00761    -0.00024    -0.00013    -0.00030
  external pressure =       -0.01 kB  Pullay stress =        0.00 kB
 VOLUME and BASIS-vectors are now :
 -----------------------------------------------------------------------------
  energy-cutoff  :      600.00
  volume of cell :     2776.86
      direct lattice vectors                 reciprocal lattice vectors
    13.853440000  0.000000000 -0.000000000     0.072184237 -0.000000000 -0.000000000
     0.000000000 13.979480000 -0.000000000    -0.000000000  0.071533419 -0.000000000
     0.000000000  0.000000000 14.338530000     0.000000000  0.000000000  0.069742156
  length of vectors
    13.853440000 13.979480000 14.338530000     0.072184237  0.071533419  0.069742156

VASP's OUTCAR for AlCl3 gas, relaxed in r2SCAN+D4
  FREE ENERGIE OF THE ION-ELECTRON SYSTEM (eV)
  ---------------------------------------------------
  free  energy   TOTEN  =       -30.98187564 eV
  energy  without entropy=      -30.98187564  energy(sigma->0) =      -30.98187564
  Edisp (eV):   -0.03172
  in kB      -0.00623    -0.00529    -0.00767    -0.00025    -0.00012    -0.00030
  external pressure =       -0.01 kB  Pullay stress =        0.00 kB
 VOLUME and BASIS-vectors are now :
 -----------------------------------------------------------------------------
  energy-cutoff  :      600.00
  volume of cell :     2776.86
      direct lattice vectors                 reciprocal lattice vectors
    13.853440000  0.000000000 -0.000000000     0.072184237 -0.000000000 -0.000000000
     0.000000000 13.979480000 -0.000000000    -0.000000000  0.071533419 -0.000000000
     0.000000000  0.000000000 14.338530000     0.000000000  0.000000000  0.069742156
  length of vectors
    13.853440000 13.979480000 14.338530000     0.072184237  0.071533419  0.069742156

VASP's OUTCAR for AlCl3 gas, relaxed in r2SCAN+rVV10
  FREE ENERGIE OF THE ION-ELECTRON SYSTEM (eV)
  ---------------------------------------------------
  free  energy   TOTEN  =       -29.82706403 eV
  energy  without entropy=      -29.82706403  energy(sigma->0) =      -29.82706403
  in kB      -0.00890    -0.00743    -0.01182     0.00207    -0.00077    -0.00069
  external pressure =       -0.01 kB  Pullay stress =        0.00 kB
 VOLUME and BASIS-vectors are now :
 -----------------------------------------------------------------------------
  energy-cutoff  :      600.00
  volume of cell :     2776.86
      direct lattice vectors                 reciprocal lattice vectors
    13.853440000  0.000000000 -0.000000000     0.072184237 -0.000000000 -0.000000000
     0.000000000 13.979480000 -0.000000000     0.000000000  0.071533419  0.000000000
     0.000000000 -0.000000000 14.338530000     0.000000000  0.000000000  0.069742156
  length of vectors
    13.853440000 13.979480000 14.338530000     0.072184237  0.071533419  0.069742156
